# A search for the whole electrode reaction for F1-1: TaBi6SbF40

Its self-consistent runs, the preliminary ones and those for corrections included. Energies and band edges depend on the cutoff and k-points, and different programs and functionals share no zero
| Program | Functional | Cutoff (eV) | Cell | Å³/atom | k-points | Energy (eV) | Pressure (GPa) | Largest force (eV/Å) |
| --- | --- | --- | --- | --- | --- | --- | --- | --- |
| VASP | r2scan+rvv10 (spin) | 500 | Bi1F5 | 15.939 | 9 | −83.63729 |  | 0.0761 |
| VASP | r2scan+rvv10 | 600 | Bi1F5 | 14.090 | 9 | −83.69603 | −0.001 | 0.0054 |
| VASP | r2scan+rvv10 | 600 | Bi1F5 | 14.090 | 42 | −83.69678 | −0.023 | 0.0066 |
| VASP | r2scan+rvv10 (spin) | 500 | Ta4F20 | 15.264 | 8 | −342.43055 |  | 0.1129 |
| VASP | r2scan+rvv10 | 600 | Ta4F20 | 13.170 | 6 | −342.61875 | 0.037 | 0.0052 |
| VASP | r2scan+rvv10 | 600 | Ta4F20 | 13.170 | 24 | −342.61932 | 0.049 | 0.0048 |
| VASP | r2scan+rvv10 (spin) | 500 | Sb3Bi1F20 | 15.453 | 8 | −245.15106 |  | 0.1568 |
| VASP | r2scan+rvv10 | 600 | Sb3Bi1F20 | 13.288 | 6 | −245.37985 | 0.013 | 0.0089 |
| VASP | r2scan+rvv10 | 600 | Sb3Bi1F20 | 13.320 | 6 | −245.38111 | −0.036 | 0.0146 |
| VASP | r2scan+rvv10 | 600 | Sb3Bi1F20 | 13.320 | 24 | −245.38088 | −0.080 | 0.0149 |
| VASP | r2scan+rvv10 (spin) | 500 | Li3Bi1 | 18.722 | 8 | −72.46453 |  | 0.0000 |
| VASP | r2scan+rvv10 | 600 | Li3Bi1 | 18.635 | 8 | −72.48126 | −0.002 | 0.0000 |
| VASP | r2scan+rvv10 | 600 | Li3Bi1 | 18.635 | 20 | −72.55106 | −0.133 | 0.0000 |
| VASP | r2scan+rvv10 (spin) | 500 | Li1F1 | 8.176 | 20 | −13.27824 |  | 0.0000 |
| VASP | r2scan+rvv10 | 600 | Li1F1 | 7.865 | 16 | −13.28396 | 0.098 | 0.0000 |
| VASP | r2scan+rvv10 | 600 | Li1F1 | 7.865 | 56 | −13.28395 | −0.220 | 0.0000 |
| VASP | r2scan+rvv10 (spin) | 500 | Li6Sb2 | 19.622 | 8 | −80.78822 |  | 0.0083 |
| VASP | r2scan+rvv10 | 600 | Li6Sb2 | 19.626 | 8 | −80.82006 | −0.002 | 0.0026 |
| VASP | r2scan+rvv10 | 600 | Li6Sb2 | 19.626 | 24 | −80.86801 | −0.195 | 0.0036 |
| VASP | r2scan+rvv10 (spin) | 500 | Ta30 | 18.439 | 5 | −1521.45746 |  | 0.0846 |
| VASP | r2scan+rvv10 | 600 | Ta30 | 18.267 | 7 | −1521.84155 | −0.011 | 0.0128 |
| VASP | r2scan+rvv10 (spin) | 500 | Ta30 | 18.267 | 12 | −1521.55462 |  | 0.0530 |
| VASP | r2scan+rvv10 | 500 | Ta30 | 18.267 | 12 | −1521.55463 |  | 0.0527 |
| VASP | r2scan+rvv10 | 600 | Ta30 | 18.267 | 18 | −1521.74567 | −0.029 | 0.0365 |
